# A shear to the peak of the stress for S2: CaAlSClO

Its self-consistent runs, the preliminary ones and those for corrections included. Energies and band edges depend on the cutoff and k-points, and different programs and functionals share no zero. A gap that is reported also takes in k-points off these meshes
| Program | Functional | Cutoff (eV) | Cell | Å³/atom | k-points | Energy (eV) | Band edges on its mesh (eV) | Pressure (GPa) | Largest force (eV/Å) |
| --- | --- | --- | --- | --- | --- | --- | --- | --- | --- |
| Our DFT code | r2scan+rvv10 | 500 | Ca12Al12O12S12Cl12 | 20.983 | 7 | −59130.44545 | 4.2459 7.7787 | −0.001 | 0.0096 |
| Our DFT code | r2scan+rvv10 | 500 | Ca12Al12O12S12Cl12 | 20.983 | 19 | −59130.44678 | 4.2373 7.7787 | −0.002 | 0.0096 |
| Our DFT code | r2scan+rvv10 | 500 | Ca12Al12O12S12Cl12 | 20.983 | 10 | −59130.43831 | 4.2457 7.7804 | −0.019 | 0.0011 |
| Our DFT code | r2scan+rvv10 | 500 | Ca12Al12O12S12Cl12 | 21.193 | 10 | −59130.40114 | 4.1587 7.6336 | −0.463 | 0.0021 |
| Our DFT code | r2scan+rvv10 | 500 | Ca12Al12O12S12Cl12 | 21.193 | 10 | −59130.40046 | 4.1473 7.6364 | −0.458 | 0.0012 |
| Our DFT code | r2scan+rvv10 | 500 | Ca12Al12O12S12Cl12 | 21.193 | 10 | −59130.41728 | 4.1600 7.6657 | −0.306 | 0.0018 |
| Our DFT code | r2scan+rvv10 | 500 | Ca12Al12O12S12Cl12 | 20.983 | 10 | −59130.42561 | 4.2436 7.7754 | −0.023 | 0.0023 |
| Our DFT code | r2scan+rvv10 | 500 | Ca12Al12O12S12Cl12 | 20.983 | 10 | −59130.43374 | 4.2481 7.7814 | −0.019 | 0.0014 |
| Our DFT code | r2scan+rvv10 | 500 | Ca12Al12O12S12Cl12 | 20.975 | 10 | −59130.43836 | 4.2500 7.7863 | 0.001 | 0.0020 |
| Our DFT code | r2scan+rvv10 | 500 | Ca12Al12O12S12Cl12 | 20.950 | 10 | −59130.31387 | 4.2801 7.8102 | 0.013 | 0.0013 |
| Our DFT code | r2scan+rvv10 | 500 | Ca12Al12O12S12Cl12 | 20.966 | 10 | −59130.31410 | 4.2756 7.8028 | −0.004 | 0.0006 |
| Our DFT code | r2scan+rvv10 | 500 | Ca12Al12O12S12Cl12 | 20.963 | 10 | −59130.31410 | 4.2767 7.8043 | 0.001 | 0.0014 |
| Our DFT code | r2scan+rvv10 | 500 | Ca12Al12O12S12Cl12 | 20.948 | 10 | −59129.93882 | 4.3298 7.8247 | 0.007 | 0.0006 |
| Our DFT code | r2scan+rvv10 | 500 | Ca12Al12O12S12Cl12 | 20.977 | 10 | −59129.94118 | 4.3242 7.8113 | −0.028 | 0.0012 |
| Our DFT code | r2scan+rvv10 | 500 | Ca12Al12O12S12Cl12 | 20.968 | 10 | −59129.94340 | 4.3320 7.8161 | −0.013 | 0.0006 |
| Our DFT code | r2scan+rvv10 | 500 | Ca12Al12O12S12Cl12 | 20.957 | 10 | −59129.94519 | 4.3370 7.8214 | 0.013 | 0.0018 |
| Our DFT code | r2scan+rvv10 | 500 | Ca12Al12O12S12Cl12 | 20.937 | 10 | −59130.06388 | 4.3892 7.7955 | 0.291 | 0.0013 |
| Our DFT code | r2scan+rvv10 | 500 | Ca12Al12O12S12Cl12 | 20.919 | 10 | −59130.06233 | 4.4089 7.7847 | 0.378 | 0.0012 |
| Our DFT code | r2scan+rvv10 | 500 | Ca12Al12O12S12Cl12 | 21.088 | 10 | −59130.10060 | 4.3313 7.6698 | 0.015 | 0.0020 |
| Our DFT code | r2scan+rvv10 | 500 | Ca12Al12O12S12Cl12 | 21.088 | 10 | −59130.10236 | 4.3308 7.6595 | 0.003 | 0.0006 |
| Our DFT code | r2scan+rvv10 | 500 | Ca12Al12O12S12Cl12 | 21.092 | 10 | −59130.10239 | 4.3290 7.6570 | −0.003 | 0.0014 |
| Our DFT code | r2scan+rvv10 | 500 | Ca12Al12O12S12Cl12 | 20.969 | 10 | −59130.39456 | 4.2577 7.7957 | −0.000 | 0.0012 |
| Our DFT code | r2scan+rvv10 | 500 | Ca12Al12O12S12Cl12 | 20.968 | 10 | −59130.39459 | 4.2578 7.7960 | 0.000 | 0.0021 |
| Our DFT code | r2scan+rvv10 | 500 | Ca12Al12O12S12Cl12 | 20.956 | 10 | −59130.15291 | 4.3033 7.8150 | 0.002 | 0.0010 |
| Our DFT code | r2scan+rvv10 | 500 | Ca12Al12O12S12Cl12 | 20.965 | 10 | −59130.15288 | 4.3010 7.8111 | −0.007 | 0.0015 |
| Our DFT code | r2scan+rvv10 | 500 | Ca12Al12O12S12Cl12 | 20.961 | 10 | −59130.15293 | 4.3034 7.8133 | −0.003 | 0.0024 |
| Our DFT code | r2scan+rvv10 | 500 | Ca12Al12O12S12Cl12 | 20.962 | 10 | −59130.24081 | 4.2896 7.8090 | −0.002 | 0.0017 |
| Our DFT code | r2scan+rvv10 | 500 | Ca12Al12O12S12Cl12 | 20.959 | 10 | −59130.05190 | 4.3168 7.8172 | −0.003 | 0.0011 |
| Our DFT code | r2scan+rvv10 | 500 | Ca12Al12O12S12Cl12 | 20.955 | 10 | −59130.05216 | 4.3199 7.8199 | 0.004 | 0.0009 |
